# More states and competing phases in DFT: BeCr2Pt2F12

DFT here is VASP in r²SCAN+rVV10.

PtF2, as DFT relaxed it:
C2/m; a 5.782, b 9.866, c 5.863, α 90.0, β 105.6, γ 90.0
Pt 8j 0.792 0.162 0.366
F 8j 0.598 0.191 0.807
F 4i 0.154 0.000 0.853
F 4i 0.710 0.000 0.533
Pt has 4 F at 1.97–2.23 Å; Pt–Pt contacts of 2.48–2.49 Å.

The relaxation of PtF2 on the coarser k-mesh, printed by the script:
step   energy/eV  volume/Å³  force/(eV/Å)  pressure/GPa  cycles
   1  -241.14931    160.554        0.3945          2.79       8
   2  -241.14828    163.781        0.3802         1.757      13
   3  -241.18871    161.207        0.0427         0.315      14
   4  -241.18979    161.053        0.0096         0.089      21

VASP's OSZICAR for PtF2, on the final 5×5×4 k-mesh:
       N       E                     dE             d eps       ncg     rms          rms(c)
DAV:   1    -0.241212696798E+03   -0.24121E+03   -0.28519E+00  7018   0.142E+01    0.817E+00
DAV:   2    -0.241184604171E+03    0.28093E-01   -0.18549E-01  8384   0.611E+00    0.200E+00
DAV:   3    -0.241188656222E+03   -0.40521E-02   -0.27221E-02  7920   0.149E+00    0.101E+00
DAV:   4    -0.241189300982E+03   -0.64476E-03   -0.20559E-03  8064   0.405E-01    0.420E-01
DAV:   5    -0.241189699912E+03   -0.39893E-03   -0.73137E-04  7624   0.225E-01    0.173E-01
DAV:   6    -0.241189747687E+03   -0.47775E-04   -0.14056E-04  8352   0.135E-01    0.108E-01
DAV:   7    -0.241189751666E+03   -0.39789E-05   -0.25209E-06  3792   0.242E-02    0.442E-02
DAV:   8    -0.241189753444E+03   -0.17784E-05   -0.41473E-06  3568   0.185E-02
   1 F= -.24118975E+03 E0= -.24118975E+03  d E =-.547600E-22

PtF3, as DFT relaxed it:
P21/c; a 4.854, b 4.333, c 9.529, α 90.0, β 98.9, γ 90.0
Pt 4e 0.952 0.299 0.591
F 4e 0.826 0.040 0.763
F 4e 0.650 0.544 0.628
F 4e 0.253 0.990 0.554
Pt has 5 F at 1.89–2.15 Å; Pt–Pt contacts of 2.55 Å.

The relaxation of PtF3 on the coarser k-mesh, printed by the script:
step   energy/eV  volume/Å³  force/(eV/Å)  pressure/GPa  cycles
   1   -259.5128     200.39        0.3815         2.724       8
   2  -259.50877    196.392        0.3962         3.628      16
   3  -259.56102    198.931        0.0621         0.379      11
   4  -259.56407    197.778        0.0455        -0.049      12
   5  -259.56599    198.022        0.0088         0.007      14

VASP's OSZICAR for PtF3, on the final 5×5×3 k-mesh:
       N       E                     dE             d eps       ncg     rms          rms(c)
DAV:   1    -0.259605676449E+03   -0.25961E+03   -0.37167E+00  6304   0.161E+01    0.735E+00
DAV:   2    -0.259560637650E+03    0.45039E-01   -0.27465E-01  7824   0.575E+00    0.171E+00
DAV:   3    -0.259565719884E+03   -0.50822E-02   -0.39928E-02  7100   0.177E+00    0.842E-01
DAV:   4    -0.259565967720E+03   -0.24784E-03   -0.23671E-03  7304   0.371E-01    0.471E-01
DAV:   5    -0.259566563934E+03   -0.59621E-03   -0.19040E-03  6848   0.286E-01    0.121E-01
DAV:   6    -0.259566606582E+03   -0.42648E-04   -0.22288E-04  7680   0.175E-01    0.126E-01
DAV:   7    -0.259566609266E+03   -0.26840E-05   -0.13120E-05  3984   0.450E-02
   1 F= -.25956661E+03 E0= -.25956661E+03  d E =-.271710E-55

Cr2Pt3F12, as DFT relaxed it:
C2/m; a 10.946, b 7.088, c 6.925, α 90.0, β 120.9, γ 90.0
Cr 4f 0.750 0.750 0.500
Pt 4e 0.250 0.750 0.000
Pt 2a 0.000 0.000 0.000
F 4i 0.150 0.500 0.927
F 8j 0.069 0.198 0.238
F 8j 0.165 0.807 0.675
F 4i 0.186 0.500 0.485
Cr has 6 F at 1.89–1.91 Å; Pt has 4 F at 1.99–2.01 Å.

The relaxation of Cr2Pt3F12 on the coarser k-mesh, printed by the script:
step   energy/eV  volume/Å³  force/(eV/Å)  pressure/GPa  cycles
   1  -254.28891    241.097        0.1925         0.822      20
   2  -254.31597    236.295        0.2021         1.322      16
   3  -254.35098    231.932        0.0957         0.809      14
   4  -254.35514    229.071         0.076         0.146      14
   5   -254.3576    230.457        0.0281        -0.021      14
   6  -254.35822    230.552        0.0084         0.181      12

VASP's OSZICAR for Cr2Pt3F12, on the final 4×4×4 k-mesh:
       N       E                     dE             d eps       ncg     rms          rms(c)
DAV:   1     0.447442099805E+04    0.44744E+04   -0.88668E+04 11480   0.218E+03
DAV:   2     0.493560308585E+03   -0.39809E+04   -0.38092E+04 14686   0.122E+03
DAV:   3    -0.265769214199E+03   -0.75933E+03   -0.71327E+03 18991   0.574E+02
DAV:   4    -0.347559567491E+03   -0.81790E+02   -0.76303E+02 20096   0.211E+02
DAV:   5    -0.353690752487E+03   -0.61312E+01   -0.55304E+01 18904   0.446E+01
DAV:   6    -0.354502499062E+03   -0.81175E+00   -0.75572E+00 19928   0.151E+01    0.113E+02
DAV:   7    -0.256789571673E+03    0.97713E+02   -0.73080E+01 16640   0.746E+01    0.698E+01
DAV:   8    -0.253666506035E+03    0.31231E+01   -0.18903E+01 18536   0.353E+01    0.496E+01
DAV:   9    -0.254652488237E+03   -0.98598E+00   -0.66674E+00 19312   0.245E+01    0.391E+01
DAV:  10    -0.254666677359E+03   -0.14189E-01   -0.71545E-01 18672   0.751E+00    0.211E+01
DAV:  11    -0.254380917939E+03    0.28576E+00   -0.10323E+00 18232   0.128E+01    0.506E+00
DAV:  12    -0.254365764283E+03    0.15154E-01   -0.25982E-01 19504   0.440E+00    0.265E+00
DAV:  13    -0.254362515451E+03    0.32488E-02   -0.25851E-02 19088   0.212E+00    0.158E+00
DAV:  14    -0.254359117441E+03    0.33980E-02   -0.87104E-03 18968   0.900E-01    0.123E+00
DAV:  15    -0.254358552742E+03    0.56470E-03   -0.47929E-03 18936   0.101E+00    0.322E-01
DAV:  16    -0.254358801784E+03   -0.24904E-03   -0.14661E-03 18856   0.503E-01    0.214E-01
DAV:  17    -0.254358866209E+03   -0.64426E-04   -0.13319E-04 18216   0.118E-01    0.957E-02
DAV:  18    -0.254358884371E+03   -0.18162E-04   -0.17942E-05 10904   0.948E-02    0.416E-02
DAV:  19    -0.254358886247E+03   -0.18754E-05   -0.28970E-05 11536   0.665E-02
   1 F= -.25435889E+03 E0= -.25435889E+03  d E =-.155643E-27  mag=     5.9997

Be2Cr2PtF12, as DFT relaxed it:
P1; a 5.024, b 5.073, c 8.714, α 76.5, β 81.2, γ 89.3
Be 0.968 0.065 0.094
Be 0.631 0.570 0.095
Cr 0.962 0.991 0.467
Cr 0.462 0.492 0.466
Pt 0.500 0.047 0.816
F 0.650 0.830 0.422
F 0.826 0.937 0.689
F 0.747 0.284 0.094
F 0.798 0.332 0.412
F 0.178 0.169 0.942
F 0.521 0.423 0.682
F 0.417 0.554 0.247
F 0.854 0.782 0.093
F 0.127 0.651 0.521
F 0.478 0.670 0.951
F 0.108 0.038 0.246
F 0.273 0.155 0.508
Be has 4 F at 1.55–1.57 Å; Cr has 6 F at 1.90–1.91 Å; Pt has 4 F at 1.99 Å.

The relaxation of Be2Cr2PtF12 on the coarser k-mesh, printed by the script:
step   energy/eV  volume/Å³  force/(eV/Å)  pressure/GPa  cycles
   1  -175.18492    220.006        0.1898         0.663      20
   2  -175.20682    215.629        0.2073         1.044      13
   3  -175.21361     208.86        0.1797        -0.118      15
   4  -175.22821    213.515        0.0506        -0.155      16
   5  -175.22754    214.452        0.0277          0.07      11
   6  -175.22854    214.154        0.0114        -0.056      15
   7  -175.22935    213.358        0.0159        -0.096      15

VASP's OSZICAR for Be2Cr2PtF12, on the final 5×5×3 k-mesh:
       N       E                     dE             d eps       ncg     rms          rms(c)
DAV:   1     0.347828031802E+04    0.34783E+04   -0.68435E+04 15056   0.203E+03
DAV:   2     0.444759858912E+03   -0.30335E+04   -0.28789E+04 19944   0.115E+03
DAV:   3    -0.185017875778E+03   -0.62978E+03   -0.59413E+03 25860   0.537E+02
DAV:   4    -0.245091172858E+03   -0.60073E+02   -0.57915E+02 27040   0.201E+02
DAV:   5    -0.247985528275E+03   -0.28944E+01   -0.27515E+01 25968   0.360E+01
DAV:   6    -0.248270260842E+03   -0.28473E+00   -0.27594E+00 26888   0.109E+01    0.701E+01
DAV:   7    -0.177730068645E+03    0.70540E+02   -0.50261E+01 22560   0.720E+01    0.443E+01
DAV:   8    -0.174769923118E+03    0.29601E+01   -0.21568E+01 26608   0.549E+01    0.271E+01
DAV:   9    -0.175231700934E+03   -0.46178E+00   -0.22330E+00 26280   0.140E+01    0.234E+01
DAV:  10    -0.175350349893E+03   -0.11865E+00   -0.81484E-01 24264   0.132E+01    0.709E+00
DAV:  11    -0.175241478127E+03    0.10887E+00   -0.62433E-01 25432   0.131E+01    0.405E+00
DAV:  12    -0.175233902929E+03    0.75752E-02   -0.13723E-01 25016   0.321E+00    0.179E+00
DAV:  13    -0.175232155151E+03    0.17478E-02   -0.12367E-02 25312   0.150E+00    0.132E+00
DAV:  14    -0.175230218386E+03    0.19368E-02   -0.11639E-02 25424   0.129E+00    0.488E-01
DAV:  15    -0.175230250592E+03   -0.32207E-04   -0.15128E-03 24328   0.380E-01    0.200E-01
DAV:  16    -0.175230173246E+03    0.77347E-04   -0.52399E-04 25256   0.361E-01    0.543E-02
DAV:  17    -0.175230194237E+03   -0.20991E-04   -0.12673E-04 22400   0.904E-02    0.354E-02
DAV:  18    -0.175230195706E+03   -0.14690E-05   -0.97640E-06 11192   0.579E-02
   1 F= -.17523020E+03 E0= -.17523020E+03  d E =-.209751E-36  mag=     6.0001

CrPtF5, as DFT relaxed it:
C2/c; a 10.676, b 9.466, c 7.084, α 90.0, β 96.2, γ 90.0
Cr 4c 0.250 0.750 0.500
Cr 4a 0.000 0.000 0.500
Pt 4d 0.250 0.750 0.000
Pt 4b 0.000 0.500 0.500
F 8f 0.097 0.341 0.903
F 4e 0.000 0.074 0.750
F 8f 0.919 0.166 0.074
F 4e 0.000 0.594 0.750
F 8f 0.755 0.665 0.757
F 8f 0.341 0.588 0.428
Cr has 6 F at 1.90–1.91 Å; Pt has 4 F at 1.98–1.99 Å.

The relaxation of CrPtF5 on the coarser k-mesh, printed by the script:
step   energy/eV  volume/Å³  force/(eV/Å)  pressure/GPa  cycles
   1  -389.15549    362.415        0.1498         0.672      22
   2  -389.18517    355.212          0.14         1.483      11
   3  -389.21173    355.811        0.0164        -0.022      13

VASP's OSZICAR for CrPtF5, on the final 4×4×4 k-mesh:
       N       E                     dE             d eps       ncg     rms          rms(c)
DAV:   1     0.810853917188E+04    0.81085E+04   -0.13445E+05 18128   0.226E+03
DAV:   2     0.117399046932E+04   -0.69345E+04   -0.66189E+04 22264   0.121E+03
DAV:   3    -0.288273129912E+03   -0.14623E+04   -0.13613E+04 29896   0.660E+02
DAV:   4    -0.512142829991E+03   -0.22387E+03   -0.20378E+03 32488   0.322E+02
DAV:   5    -0.541929771646E+03   -0.29787E+02   -0.27578E+02 32248   0.986E+01
DAV:   6    -0.547111881319E+03   -0.51821E+01   -0.48031E+01 32384   0.431E+01    0.133E+02
DAV:   7    -0.393352975284E+03    0.15376E+03   -0.83546E+01 29312   0.777E+01    0.843E+01
DAV:   8    -0.388203280145E+03    0.51497E+01   -0.52162E+01 30712   0.600E+01    0.503E+01
DAV:   9    -0.389599935834E+03   -0.13967E+01   -0.70468E+00 32080   0.175E+01    0.432E+01
DAV:  10    -0.389613007143E+03   -0.13071E-01   -0.22389E+00 29696   0.153E+01    0.101E+01
DAV:  11    -0.389182560516E+03    0.43045E+00   -0.20020E+00 31144   0.176E+01    0.983E+00
DAV:  12    -0.389211840589E+03   -0.29280E-01   -0.38215E-01 31352   0.326E+00    0.516E+00
DAV:  13    -0.389211374205E+03    0.46638E-03   -0.42710E-02 30624   0.194E+00    0.413E+00
DAV:  14    -0.389213622371E+03   -0.22482E-02   -0.17642E-02 31048   0.105E+00    0.265E+00
DAV:  15    -0.389208991510E+03    0.46309E-02   -0.80085E-03 30784   0.142E+00    0.184E+00
DAV:  16    -0.389209093827E+03   -0.10232E-03   -0.16109E-03 30480   0.321E-01    0.114E+00
DAV:  17    -0.389208939447E+03    0.15438E-03   -0.40936E-04 31904   0.169E-01    0.957E-01
DAV:  18    -0.389208886644E+03    0.52803E-04   -0.25826E-04 27968   0.123E-01    0.670E-01
DAV:  19    -0.389208874802E+03    0.11842E-04   -0.69677E-05 21504   0.781E-02    0.442E-01
DAV:  20    -0.389208864069E+03    0.10733E-04   -0.79159E-05 20768   0.741E-02    0.278E-01
DAV:  21    -0.389208860943E+03    0.31261E-05   -0.19933E-05 12664   0.488E-02
   1 F= -.38920886E+03 E0= -.38920886E+03  d E =-.241773E-43  mag=    12.0000

BeCr2PtF10, as DFT relaxed it:
P-1; a 3.824, b 4.776, c 19.262, α 89.4, β 88.2, γ 66.9
Be 2i 0.983 0.502 0.612
Cr 2i 0.970 0.000 0.724
Cr 1a 0.000 0.000 0.000
Cr 1f 0.500 0.000 0.500
Pt 2i 0.015 0.499 0.138
F 2i 0.470 0.999 0.726
F 1d 0.500 0.000 0.000
F 2i 0.869 0.203 0.087
F 2i 0.078 0.768 0.641
F 2i 0.838 0.208 0.811
F 2i 0.814 0.369 0.672
F 2i 0.187 0.620 0.048
F 2i 0.156 0.623 0.773
F 1b 0.000 0.000 0.500
F 2i 0.347 0.240 0.582
F 2i 0.693 0.635 0.553
Be has 4 F at 1.56 Å; Cr has 6 F at 1.90–1.91 Å; Pt has 4 F at 1.98–1.99 Å.

The relaxation of BeCr2PtF10 on the coarser k-mesh, printed by the script:
step   energy/eV  volume/Å³  force/(eV/Å)  pressure/GPa  cycles
   1  -309.85385    327.174        0.1652         0.772      24
   2  -309.86829    320.669         0.157         1.703      12
   3   -309.8931    323.068        0.0324        -0.234      15
   4  -309.89435    323.461        0.0172         0.082      13

VASP's OSZICAR for BeCr2PtF10, on the final 7×5×2 k-mesh:
       N       E                     dE             d eps       ncg     rms          rms(c)
DAV:   1     0.695439082816E+04    0.69544E+04   -0.11612E+05 24224   0.224E+03
DAV:   2     0.107534682960E+04   -0.58790E+04   -0.56030E+04 30048   0.120E+03
DAV:   3    -0.215783665825E+03   -0.12911E+04   -0.11989E+04 40432   0.643E+02
DAV:   4    -0.413875265013E+03   -0.19809E+03   -0.18419E+03 43544   0.317E+02
DAV:   5    -0.437807946043E+03   -0.23933E+02   -0.22529E+02 43640   0.930E+01
DAV:   6    -0.441461169390E+03   -0.36532E+01   -0.34219E+01 43392   0.409E+01    0.997E+01
DAV:   7    -0.314911891190E+03    0.12655E+03   -0.69415E+01 39224   0.786E+01    0.625E+01
DAV:   8    -0.308853927402E+03    0.60580E+01   -0.47710E+01 41768   0.618E+01    0.365E+01
DAV:   9    -0.310302995189E+03   -0.14491E+01   -0.70842E+00 43384   0.229E+01    0.321E+01
DAV:  10    -0.310556293527E+03   -0.25330E+00   -0.11984E+00 41416   0.976E+00    0.158E+01
DAV:  11    -0.309851669141E+03    0.70462E+00   -0.22911E+00 39536   0.272E+01    0.787E+00
DAV:  12    -0.309901543008E+03   -0.49874E-01   -0.62112E-01 43720   0.418E+00    0.318E+00
DAV:  13    -0.309905506010E+03   -0.39630E-02   -0.32186E-02 41256   0.205E+00    0.202E+00
DAV:  14    -0.309902823350E+03    0.26827E-02   -0.28760E-02 38800   0.174E+00    0.122E+00
DAV:  15    -0.309898539491E+03    0.42839E-02   -0.17757E-02 41848   0.185E+00    0.678E-01
DAV:  16    -0.309898843111E+03   -0.30362E-03   -0.37616E-03 42640   0.615E-01    0.406E-01
DAV:  17    -0.309898804323E+03    0.38788E-04   -0.39353E-04 42728   0.270E-01    0.201E-01
DAV:  18    -0.309898663972E+03    0.14035E-03   -0.15877E-05 19592   0.193E-01    0.155E-01
DAV:  19    -0.309898490601E+03    0.17337E-03   -0.11425E-04 26200   0.283E-01    0.838E-02
DAV:  20    -0.309898315683E+03    0.17492E-03   -0.25951E-04 30688   0.347E-01    0.271E-02
DAV:  21    -0.309898310133E+03    0.55501E-05   -0.38614E-04 35832   0.152E-01    0.336E-02
DAV:  22    -0.309898307691E+03    0.24422E-05   -0.76078E-05 29008   0.657E-02
   1 F= -.30989831E+03 E0= -.30989831E+03  d E =-.885268E-24  mag=    12.0003

BeCrPtF7, as DFT relaxed it:
P21; a 6.522, b 4.638, c 9.021, α 90.0, β 104.5, γ 90.0
Be 2a 0.130 0.271 0.037
Cr 2a 0.328 0.495 0.380
Pt 2a 0.785 0.721 0.286
F 2a 0.924 0.090 0.005
F 2a 0.276 0.154 0.939
F 2a 0.839 0.781 0.511
F 2a 0.761 0.745 0.791
F 2a 0.094 0.746 0.304
F 2a 0.570 0.249 0.450
F 2a 0.475 0.716 0.261
Be has 4 F at 1.54–1.56 Å; Cr has 6 F at 1.89–1.92 Å; Pt has 4 F at 1.98–1.99 Å.

The relaxation of BeCrPtF7 on the coarser k-mesh, printed by the script:
step   energy/eV  volume/Å³  force/(eV/Å)  pressure/GPa  cycles
   1  -234.98327    267.867        0.2321         0.586      22
   2  -234.99159    262.538        0.2413         1.325      14
   3  -235.01584    263.534        0.0289        -0.084      13
   4  -235.01676    263.866        0.0167         0.146      11
   5   -235.0164    264.927         0.014         -0.17      16
   6  -235.01665    264.183        0.0096        -0.043      14

VASP's OSZICAR for BeCrPtF7, on the final 5×4×3 k-mesh:
       N       E                     dE             d eps       ncg     rms          rms(c)
DAV:   1     0.435889510834E+04    0.43589E+04   -0.85676E+04 10024   0.204E+03
DAV:   2     0.538551544777E+03   -0.38203E+04   -0.36482E+04 13008   0.116E+03
DAV:   3    -0.238441429610E+03   -0.77699E+03   -0.73009E+03 17012   0.543E+02
DAV:   4    -0.322656989522E+03   -0.84216E+02   -0.80277E+02 18040   0.215E+02
DAV:   5    -0.327879811295E+03   -0.52228E+01   -0.48685E+01 17032   0.418E+01
DAV:   6    -0.328502647334E+03   -0.62284E+00   -0.59052E+00 17912   0.142E+01    0.963E+01
DAV:   7    -0.237659681310E+03    0.90843E+02   -0.66476E+01 16016   0.704E+01    0.608E+01
DAV:   8    -0.234531796151E+03    0.31279E+01   -0.24203E+01 17400   0.491E+01    0.367E+01
DAV:   9    -0.235127413294E+03   -0.59562E+00   -0.38011E+00 17664   0.158E+01    0.301E+01
DAV:  10    -0.235305786937E+03   -0.17837E+00   -0.13668E+00 16208   0.160E+01    0.783E+00
DAV:  11    -0.235034072368E+03    0.27171E+00   -0.12641E+00 17088   0.142E+01    0.548E+00
DAV:  12    -0.235017788414E+03    0.16284E-01   -0.39223E-01 17096   0.452E+00    0.234E+00
DAV:  13    -0.235018188874E+03   -0.40046E-03   -0.29552E-02 17272   0.154E+00    0.189E+00
DAV:  14    -0.235017118585E+03    0.10703E-02   -0.77611E-03 17288   0.103E+00    0.986E-01
DAV:  15    -0.235017199802E+03   -0.81217E-04   -0.16204E-03 16968   0.396E-01    0.172E-01
DAV:  16    -0.235017234909E+03   -0.35106E-04   -0.33268E-04 17256   0.192E-01    0.930E-02
DAV:  17    -0.235017259633E+03   -0.24724E-04   -0.12562E-04 16288   0.111E-01    0.544E-02
DAV:  18    -0.235017258058E+03    0.15751E-05   -0.13642E-05  7752   0.501E-02
   1 F= -.23501726E+03 E0= -.23501726E+03  d E =-.124660E-25  mag=     6.0002

BePtF4, as DFT relaxed it:
P21/c; a 9.169, b 4.644, c 7.531, α 90.0, β 109.0, γ 90.0
Be 4e 0.096 0.936 0.809
Pt 4e 0.350 0.896 0.188
F 4e 0.038 0.625 0.812
F 4e 0.233 0.557 0.229
F 4e 0.156 0.060 0.012
F 4e 0.460 0.233 0.128
Be has 4 F at 1.54–1.56 Å; Pt has 4 F at 1.99 Å.

The relaxation of BePtF4 on the coarser k-mesh, printed by the script:
step   energy/eV  volume/Å³  force/(eV/Å)  pressure/GPa  cycles
   1  -320.99737    312.875        0.2585         0.518       7
   2  -321.02277    306.647        0.2525         0.983      11
   3  -321.05506     302.03        0.0379         0.121      11
   4  -321.05583    303.192        0.0217        -0.039      12

VASP's OSZICAR for BePtF4, on the final 5×3×3 k-mesh:
       N       E                     dE             d eps       ncg     rms          rms(c)
DAV:   1    -0.321077817287E+03   -0.32108E+03   -0.51124E+00  4888   0.148E+01    0.920E+00
DAV:   2    -0.321056185326E+03    0.21632E-01   -0.26989E-01  6040   0.436E+00    0.181E+00
DAV:   3    -0.321054937737E+03    0.12476E-02   -0.29902E-02  5680   0.117E+00    0.125E+00
DAV:   4    -0.321056093974E+03   -0.11562E-02   -0.45402E-03  5600   0.398E-01    0.561E-01
DAV:   5    -0.321056319535E+03   -0.22556E-03   -0.12822E-03  5392   0.280E-01    0.950E-02
DAV:   6    -0.321056313125E+03    0.64104E-05   -0.11289E-04  5576   0.109E-01    0.404E-02
DAV:   7    -0.321056314190E+03   -0.10656E-05   -0.10880E-05  3088   0.307E-02
   1 F= -.32105631E+03 E0= -.32105631E+03  d E =-.180060E-29
